# Inelastic neutron scattering: YbUCr2Se6, polymorph F3

The nominal charges in YbUCr2Se6 are Yb +3, U +3, Cr +3 and Se -2.

Inelastic neutron scattering of polymorph F3: peaks of a powder's coherent one-phonon spectrum at 20 K, from PET-OMat's phonons, averaged over Q from 2 to 10 1/Å
Polymorph F3's values are those of ordering F3-1 (P2_1/m, 20 atoms) alone. It stands for 99% of the weight at 300 K, which is its own and that of any other orderings that weren't calculated and are assigned to it. It is periodic, so disorder among the sites isn't included.
A peak is a bin, 0.39 meV wide, that stands over three combined standard errors above the dip between it and any higher one. The search starts after the first bin that lies wholly above 0.1 THz, and at most the ten highest are listed.
| Energy (meV) | THz | S (fm² per meV and atom) | Standard error of S over ten batches of directions |
| --- | --- | --- | --- |
| 8.8 | 2.12 | 0.3552 | ±0.0127 |
| 10.7 | 2.59 | 0.2069 | ±0.0067 |
| 13.5 | 3.25 | 0.1808 | ±0.0039 |
| 15.0 | 3.63 | 0.2572 | ±0.0048 |
| 16.2 | 3.91 | 0.2200 | ±0.0080 |
| 18.1 | 4.38 | 0.2146 | ±0.0050 |
| 18.9 | 4.57 | 0.2398 | ±0.0072 |
| 20.1 | 4.86 | 0.1780 | ±0.0067 |
| 21.6 | 5.23 | 0.1948 | ±0.0066 |
| 24.8 | 5.99 | 0.0901 | ±0.0027 |

Limits and warnings
The bars cover the sampling alone. Incoherent scattering, absorption, scattering by several phonons and the modes' widths are left out, as is which Q and E an instrument can reach.
As relaxed in the potential, F3 has only the symmetry P1 within the tolerance used, so tensors' entries that DFT's P2_1/m forbids, and small differences between its equal sites, shouldn't be trusted. This potential isn't exactly invariant under rotation, so that need not be a real distortion.
No separate long-range electric term is added to the phonons, so the splitting of longitudinal from transverse optical modes is missing at Γ and rough near it.
The potential has no spins, and magnetic scattering is left out.

Potential
The potential here is PET-OMat (pet-omat-s v1.0.0), an open one that learned PBE and covers these elements. It has no spin–orbit coupling, and no bar covers that. U is given a mass of 238.03, and the heat and damage of radioactive decay are left out.

Wall time and hardware
The phonons, the pair distributions and the neutron spectra together, in PET-OMat, for F3 (20 atoms in the cell): 45 s on 60 CPU cores, of which the potential used 32.
